# A search for the voltage window for F1-1: Lu6GeAu

Its self-consistent runs, the preliminary ones and those for corrections included. Energies and band edges depend on the cutoff and k-points, and different programs and functionals share no zero
| Program | Functional | Cutoff (eV) | Cell | Å³/atom | k-points | Energy (eV) | Pressure (GPa) | Largest force (eV/Å) |
| --- | --- | --- | --- | --- | --- | --- | --- | --- |
| VASP | r2scan+rvv10 (spin) | 500 | Lu8Au4 | 23.827 | 10 | −504.61817 |  | 0.2517 |
| VASP | r2scan+rvv10 | 600 | Lu8Au4 | 24.023 | 12 | −504.72582 | −0.119 | 0.0033 |
| VASP | r2scan+rvv10 (spin) | 500 | Lu8Au4 | 24.023 | 24 | −504.65566 |  | 0.0167 |
| VASP | r2scan+rvv10 | 500 | Lu8Au4 | 24.023 | 24 | −504.65564 |  | 0.0161 |
| VASP | r2scan+rvv10 | 600 | Lu8Au4 | 24.023 | 39 | −504.70073 | −0.160 | 0.0161 |
| VASP | r2scan+rvv10 (spin) | 500 | Lu10Ge6 | 22.751 | 6 | −468.22270 |  | 0.0757 |
| VASP | r2scan+rvv10 (spin) | 600 | Lu10Ge6 | 22.595 | 9 | −468.26580 | 0.117 | 0.0100 |
| VASP | r2scan+rvv10 (spin) | 600 | Lu10Ge6 | 22.593 | 9 | −468.26577 | 0.120 | 0.0106 |
| VASP | r2scan+rvv10 (spin) | 500 | Lu10Ge6 | 22.595 | 12 | −468.20030 |  | 0.0264 |
| VASP | r2scan+rvv10 | 500 | Lu10Ge6 | 22.595 | 12 | −468.20021 |  | 0.0359 |
| VASP | r2scan+rvv10 | 600 | Lu10Ge6 | 22.595 | 20 | −468.22580 | 0.204 | 0.0277 |
| VASP | r2scan+rvv10 (spin) | 500 | Li3Lu3Ge3 | 18.958 | 9 | −171.38086 |  | 0.1009 |
| VASP | r2scan+rvv10 | 600 | Li3Lu3Ge3 | 18.930 | 16 | −171.44055 | 0.004 | 0.0010 |
| VASP | r2scan+rvv10 (spin) | 500 | Li3Lu3Ge3 | 18.930 | 25 | −171.42080 |  | 0.0155 |
| VASP | r2scan+rvv10 | 500 | Li3Lu3Ge3 | 18.930 | 25 | −171.42081 |  | 0.0154 |
| VASP | r2scan+rvv10 | 600 | Li3Lu3Ge3 | 18.930 | 42 | −171.45236 | −0.112 | 0.0089 |
